# A shear to the peak of the stress for S2: Zr5Po4F12

Its self-consistent runs, the preliminary ones and those for corrections included. Energies and band edges depend on the program, functional, cutoff and k-points. A gap that is reported also takes in k-points off these meshes. This build of our DFT code has its own zero of energy, so its totals and levels can't be compared with an earlier build's, and its gaps can differ too
| Program | Functional | Cutoff (eV) | Cell | Å³/atom | k-points | Energy (eV) | Band edges on its mesh (eV) | Pressure (GPa) | Largest force (eV/Å) |
| --- | --- | --- | --- | --- | --- | --- | --- | --- | --- |
| Our DFT code | r2scan+rvv10 | 500 | Zr10Po8F24 | 19.704 | 13 | −237.19593 | −4.1546 −3.6123 | −0.002 | 0.0076 |
| Our DFT code | r2scan+rvv10 | 500 | Zr10Po8F24 | 19.704 | 52 | −237.19466 | −4.1446 −3.6175 | −0.000 | 0.0072 |
| Our DFT code | r2scan+rvv10 | 500 | Zr10Po8F24 | 19.704 | 38 | −237.19226 | −4.1474 −3.6173 | 0.002 | 0.0070 |
| Our DFT code | r2scan+rvv10 | 500 | Zr10Po8F24 | 19.704 | 22 | −237.18908 | −4.1491 −3.6131 | 0.047 | 0.0008 |
| Our DFT code | r2scan+rvv10 | 500 | Zr10Po8F24 | 19.901 | 22 | −237.16906 | −4.1537 −3.6255 | −0.296 | 0.0010 |
| Our DFT code | r2scan+rvv10 | 500 | Zr10Po8F24 | 19.901 | 22 | −237.14679 | −4.2336 −3.5947 | −0.632 | 0.0018 |
| Our DFT code | r2scan+rvv10 | 500 | Zr10Po8F24 | 19.901 | 22 | −237.16698 | −4.1319 −3.6258 | −0.409 | 0.0012 |
| Our DFT code | r2scan+rvv10 | 500 | Zr10Po8F24 | 19.704 | 22 | −237.18609 | −4.1493 −3.6128 | 0.047 | 0.0005 |
| Our DFT code | r2scan+rvv10 | 500 | Zr10Po8F24 | 19.704 | 22 | −237.18307 | −4.1478 −3.6124 | 0.049 | 0.0016 |
| Our DFT code | r2scan+rvv10 | 500 | Zr10Po8F24 | 19.720 | 22 | −237.18930 | −4.1503 −3.6133 | −0.001 | 0.0007 |
| Our DFT code | r2scan+rvv10 | 500 | Zr10Po8F24 | 19.769 | 22 | −237.14141 | −4.1641 −3.5997 | −0.047 | 0.0018 |
| Our DFT code | r2scan+rvv10 | 500 | Zr10Po8F24 | 19.753 | 22 | −237.14155 | −4.1602 −3.6003 | 0.000 | 0.0010 |
| Our DFT code | r2scan+rvv10 | 500 | Zr10Po8F24 | 19.797 | 22 | −236.98343 | −4.1669 −3.5708 | −0.065 | 0.0015 |
| Our DFT code | r2scan+rvv10 | 500 | Zr10Po8F24 | 19.767 | 22 | −236.98371 | −4.1698 −3.5685 | 0.004 | 0.0016 |
| Our DFT code | r2scan+rvv10 | 500 | Zr10Po8F24 | 19.781 | 22 | −236.71040 | −4.1677 −3.5421 | −0.038 | 0.0008 |
| Our DFT code | r2scan+rvv10 | 500 | Zr10Po8F24 | 19.767 | 22 | −236.71085 | −4.1695 −3.5412 | −0.000 | 0.0013 |
| Our DFT code | r2scan+rvv10 | 500 | Zr10Po8F24 | 19.766 | 22 | −236.33602 | −4.1689 −3.5944 | 0.216 | 0.0014 |
| Our DFT code | r2scan+rvv10 | 500 | Zr10Po8F24 | 19.862 | 22 | −236.35235 | −4.1385 −3.6030 | 0.017 | 0.0016 |
| Our DFT code | r2scan+rvv10 | 500 | Zr10Po8F24 | 19.875 | 22 | −236.35252 | −4.1189 −3.6060 | −0.005 | 0.0018 |
| Our DFT code | r2scan+rvv10 | 500 | Zr10Po8F24 | 19.874 | 22 | −236.35210 | −4.1164 −3.6063 | −0.000 | 0.0007 |
| Our DFT code | r2scan+rvv10 | 500 | Zr10Po8F24 | 19.767 | 22 | −236.86241 | −4.1702 −3.5545 | 0.002 | 0.0008 |
| Our DFT code | r2scan+rvv10 | 500 | Zr10Po8F24 | 19.821 | 22 | −236.51665 | −4.1454 −3.5415 | −0.086 | 0.0026 |
| Our DFT code | r2scan+rvv10 | 500 | Zr10Po8F24 | 19.782 | 22 | −236.52772 | −4.1702 −3.5306 | −0.026 | 0.0012 |
| Our DFT code | r2scan+rvv10 | 500 | Zr10Po8F24 | 19.772 | 22 | −236.52786 | −4.1705 −3.5300 | 0.001 | 0.0017 |
| Our DFT code | r2scan+rvv10 | 500 | Zr10Po8F24 | 19.770 | 22 | −236.62334 | −4.1701 −3.5350 | −0.005 | 0.0011 |
| Our DFT code | r2scan+rvv10 | 500 | Zr10Po8F24 | 19.775 | 22 | −236.42529 | −4.1727 −3.5378 | 0.043 | 0.0005 |
| Our DFT code | r2scan+rvv10 | 500 | Zr10Po8F24 | 19.793 | 22 | −236.42800 | −4.1723 −3.5969 | 0.122 | 0.0008 |
| Our DFT code | r2scan+rvv10 | 500 | Zr10Po8F24 | 20.052 | 22 | −236.42195 | −4.1308 −3.6122 | −0.455 | 0.0012 |
| Our DFT code | r2scan+rvv10 | 500 | Zr10Po8F24 | 19.863 | 22 | −236.43393 | −4.1413 −3.6087 | −0.016 | 0.0012 |
| Our DFT code | r2scan+rvv10 | 500 | Zr10Po8F24 | 19.858 | 22 | −236.43356 | −4.1381 −3.6092 | −0.001 | 0.0005 |
